# A search for the first reaction for F1-1: K2TlAgHg2Sb6O18

Its self-consistent runs, the preliminary ones and those for corrections included. Energies and band edges depend on the program, functional, cutoff and k-points. VASP's pressures are less well converged than its energies
| Program | Functional | Cutoff (eV) | Cell | Å³/atom | k-points | Energy (eV) | Pressure (GPa) | Largest force (eV/Å) |
| --- | --- | --- | --- | --- | --- | --- | --- | --- |
| VASP | r2scan+rvv10 (spin) | 500 | Ag6Hg2 | 18.303 | 9 | −209.60367 |  | 0.0257 |
| VASP | r2scan+rvv10 | 600 | Ag6Hg2 | 17.900 | 12 | −210.14718 | 0.044 | 0.0015 |
| VASP | r2scan+rvv10 (spin) | 500 | Ag6Hg2 | 17.900 | 24 | −209.84888 |  | 0.0393 |
| VASP | r2scan+rvv10 | 500 | Ag6Hg2 | 17.900 | 24 | −209.84888 |  | 0.0334 |
| VASP | r2scan+rvv10 | 600 | Ag6Hg2 | 17.900 | 40 | −209.99710 | 0.100 | 0.0469 |
| VASP | r2scan+rvv10 (spin) | 500 | Hg4Sb4O14 | 12.825 | 3 | −403.93279 |  | 0.0116 |
| VASP | r2scan+rvv10 | 600 | Hg4Sb4O14 | 12.697 | 3 | −403.98302 | −0.025 | 0.0071 |
| VASP | r2scan+rvv10 | 600 | Hg4Sb4O14 | 12.697 | 8 | −403.99378 | 0.045 | 0.0056 |
| VASP | r2scan+rvv10 | 600 | Hg4Sb4O14 | 12.697 | 8 | −403.99379 | 0.044 | 0.0058 |
| VASP | r2scan+rvv10 (spin) | 500 | K2Sb10O26 | 13.187 | 7 | −481.03727 |  | 0.1087 |
| VASP | r2scan+rvv10 | 600 | K2Sb10O26 | 13.044 | 5 | −481.06710 | 0.128 | 0.0309 |
| VASP | r2scan+rvv10 | 600 | K2Sb10O26 | 13.044 | 22 | −481.07710 | 0.097 | 0.0226 |
| VASP | r2scan+rvv10 (spin) | 500 | K12Sb12O36 | 14.912 | 4 | −719.39823 |  | 0.0498 |
| VASP | r2scan+rvv10 | 600 | K12Sb12O36 | 14.712 | 2 | −719.47347 | 0.076 | 0.0166 |
| VASP | r2scan+rvv10 | 600 | K12Sb12O36 | 14.712 | 6 | −719.48728 | −0.084 | 0.0076 |
| VASP | r2scan+rvv10 (spin) | 500 | Tl2Sb2O6 | 18.069 | 8 | −204.62091 |  | 0.0560 |
| VASP | r2scan+rvv10 | 600 | Tl2Sb2O6 | 17.316 | 5 | −204.64824 | 0.068 | 0.0054 |
| VASP | r2scan+rvv10 | 600 | Tl2Sb2O6 | 17.316 | 35 | −204.64896 | 0.049 | 0.0064 |
| VASP | r2scan+rvv10 (spin) | 500 | Sb4O8 | 12.907 | 13 | −166.10136 |  | 0.0462 |
| VASP | r2scan+rvv10 | 600 | Sb4O8 | 12.714 | 12 | −166.12667 | −0.065 | 0.0104 |
| VASP | r2scan+rvv10 | 600 | Sb4O8 | 12.714 | 42 | −166.12369 | −0.063 | 0.0106 |
| VASP | r2scan+rvv10 (spin) | 500 | K8Ag4Sb12O36 | 14.508 | 4 | −748.96908 |  | 0.1043 |
| VASP | r2scan+rvv10 | 600 | K8Ag4Sb12O36 | 14.277 | 2 | −749.11025 | 0.011 | 0.0065 |
| VASP | r2scan+rvv10 | 600 | K8Ag4Sb12O36 | 14.277 | 6 | −749.13553 | 0.001 | 0.0111 |
| VASP | r2scan+rvv10 (spin) | 500 | O8 | 12.975 | 12 | −45.84282 |  | 0.6843 |
| VASP | r2scan+rvv10 (spin) | 600 | O8 | 16.454 | 12 | −46.56325 | 0.070 | 0.0352 |
| VASP | r2scan+rvv10 (spin) | 600 | O8 | 16.393 | 9 | −46.56359 | 0.007 | 0.0042 |
| VASP | r2scan+rvv10 | 500 | O8 | 16.393 | 9 | −40.87265 |  | 0.2181 |
| VASP | r2scan+rvv10 (spin) | 500 | O8 | 16.393 | 9 | −46.54343 |  | 0.1065 |
| VASP | r2scan+rvv10 (spin) | 500 | O8 | 16.393 | 9 | −46.54144 |  | 0.0978 |
| VASP | r2scan+rvv10 (spin) | 500 | O16 | 16.393 | 9 | −93.06973 |  | 0.0946 |
| VASP | r2scan+rvv10 (spin) | 500 | O16 | 16.393 | 10 | −93.08538 |  | 0.0902 |
| VASP | r2scan+rvv10 (spin) | 600 | O8 | 16.393 | 26 | −46.56325 | −0.108 | 0.0045 |
| VASP | r2scan+rvv10 (spin) | 500 | O8 | 12.975 | 24 | −45.84319 |  | 0.6848 |
| VASP | r2scan+rvv10 (spin) | 500 | O8 | 12.975 | 24 | −46.15198 |  | 0.6853 |
| VASP | r2scan+rvv10 (spin) | 500 | O16 | 12.975 | 22 | −92.15458 |  | 0.7489 |
| VASP | r2scan+rvv10 (spin) | 500 | Zr14O26 | 12.879 | 7 | −634.32756 |  | 0.7912 |
| VASP | r2scan+rvv10 | 600 | Zr14O26 | 12.772 | 7 | −634.77948 | −0.029 | 0.0179 |
| VASP | r2scan+rvv10 | 600 | Zr14O26 | 12.772 | 28 | −634.78048 | −0.020 | 0.0205 |
| VASP | r2scan+rvv10 (spin) | 500 | Zr14O26 | 12.772 | 13 | −634.53045 |  | 0.0284 |
| VASP | r2scan+rvv10 | 500 | Zr14O26 | 12.772 | 13 | −634.53048 |  | 0.0276 |
| VASP | r2scan+rvv10 | 600 | Zr14O26 | 12.772 | 22 | −634.78072 | −0.020 | 0.0205 |
| VASP | r2scan+rvv10 (spin) | 500 | Zr6O11 | 11.791 | 10 | −271.06451 |  | 0.6040 |
| VASP | r2scan+rvv10 | 600 | Zr6O11 | 11.776 | 10 | −271.21428 | −0.011 | 0.0152 |
| VASP | r2scan+rvv10 | 600 | Zr6O11 | 11.776 | 41 | −271.21347 | −0.022 | 0.0155 |
| VASP | r2scan+rvv10 | 600 | Zr6O11 | 11.776 | 32 | −271.21312 | −0.027 | 0.0155 |
| VASP | r2scan+rvv10 (spin) | 500 | Zr4O8 | 11.830 | 14 | −189.12728 |  | 0.0606 |
| VASP | r2scan+rvv10 | 600 | Zr4O8 | 11.688 | 10 | −189.20289 | 0.127 | 0.0070 |
| VASP | r2scan+rvv10 | 600 | Zr4O8 | 11.688 | 50 | −189.20403 | 0.124 | 0.0074 |
| VASP | r2scan+rvv10 (spin) | 500 | Zr8O16 | 11.287 | 8 | −378.10978 |  | 0.0473 |
| VASP | r2scan+rvv10 | 600 | Zr8O16 | 11.224 | 8 | −378.23783 | 0.026 | 0.0039 |
| VASP | r2scan+rvv10 | 600 | Zr8O16 | 11.224 | 24 | −378.24085 | 0.035 | 0.0073 |
| VASP | r2scan+rvv10 (spin) | 500 | Zr8O16 | 11.827 | 8 | −378.03215 |  | 0.0480 |
| VASP | r2scan+rvv10 | 600 | Zr8O16 | 11.716 | 8 | −378.17906 | 0.130 | 0.0068 |
| VASP | r2scan+rvv10 | 600 | Zr8O16 | 11.716 | 22 | −378.18081 | 0.139 | 0.0061 |
| VASP | r2scan+rvv10 (spin) | 500 | K2Zr6O13 | 15.653 | 9 | −310.08258 |  | 0.0845 |
| VASP | r2scan+rvv10 | 600 | K2Zr6O13 | 15.460 | 6 | −310.21900 | 0.041 | 0.0123 |
| VASP | r2scan+rvv10 | 600 | K2Zr6O13 | 15.460 | 25 | −310.21995 | 0.043 | 0.0134 |
| VASP | r2scan+rvv10 (spin) | 500 | Ag8Hg3 | 18.449 | 12 | −296.10036 |  | 0.0938 |
| VASP | r2scan+rvv10 | 600 | Ag8Hg3 | 17.993 | 18 | −296.23884 | −0.061 | 0.0086 |
| VASP | r2scan+rvv10 (spin) | 500 | Ag8Hg3 | 17.993 | 41 | −295.89246 |  | 0.0795 |
| VASP | r2scan+rvv10 | 500 | Ag8Hg3 | 17.993 | 41 | −295.89246 |  | 0.0801 |
| VASP | r2scan+rvv10 | 600 | Ag8Hg3 | 17.993 | 69 | −296.16131 | 0.294 | 0.0741 |
| VASP | r2scan+rvv10 | 600 | Ag8Hg3 | 18.043 | 69 | −296.21779 | −0.014 | 0.0024 |
